# A shear to the peak of the stress for F1-1: K3Na7Li8Si6O3F36

Its self-consistent runs, the preliminary ones and those for corrections included. Energies and band edges depend on the cutoff and k-points, and different programs and functionals share no zero. A gap that is reported also takes in k-points off these meshes
| Program | Functional | Cutoff (eV) | Cell | Å³/atom | k-points | Energy (eV) | Band edges on its mesh (eV) | Pressure (GPa) | Largest force (eV/Å) |
| --- | --- | --- | --- | --- | --- | --- | --- | --- | --- |
| Our DFT code | r2scan+rvv10 | 500 | K3Na7Li8Si6O3F36 | 11.719 | 10 | −51448.62188 | 1.7212 8.2673 | −0.002 | 0.0097 |
| Our DFT code | r2scan+rvv10 | 500 | K3Na7Li8Si6O3F36 | 11.719 | 31 | −51448.62173 | 1.7214 8.2673 | −0.001 | 0.0097 |
| Our DFT code | r2scan+rvv10 | 500 | K3Na7Li8Si6O3F36 | 11.719 | 19 | −51448.61722 | 1.7217 8.2667 | −0.015 | 0.0011 |
| Our DFT code | r2scan+rvv10 | 500 | K3Na7Li8Si6O3F36 | 11.837 | 19 | −51448.60335 | 1.6348 8.1323 | −0.358 | 0.0010 |
| Our DFT code | r2scan+rvv10 | 500 | K3Na7Li8Si6O3F36 | 11.837 | 19 | −51448.60081 | 1.6418 8.1389 | −0.410 | 0.0014 |
| Our DFT code | r2scan+rvv10 | 500 | K3Na7Li8Si6O3F36 | 11.837 | 19 | −51448.60072 | 1.6443 8.1348 | −0.413 | 0.0018 |
| Our DFT code | r2scan+rvv10 | 500 | K3Na7Li8Si6O3F36 | 11.719 | 19 | −51448.61228 | 1.7172 8.2690 | −0.029 | 0.0015 |
| Our DFT code | r2scan+rvv10 | 500 | K3Na7Li8Si6O3F36 | 11.719 | 19 | −51448.61230 | 1.7252 8.2620 | −0.010 | 0.0007 |
| Our DFT code | r2scan+rvv10 | 500 | K3Na7Li8Si6O3F36 | 11.715 | 19 | −51448.61733 | 1.7262 8.2717 | 0.000 | 0.0012 |
| Our DFT code | r2scan+rvv10 | 500 | K3Na7Li8Si6O3F36 | 11.701 | 19 | −51448.54946 | 1.7512 8.2829 | −0.001 | 0.0016 |
| Our DFT code | r2scan+rvv10 | 500 | K3Na7Li8Si6O3F36 | 11.702 | 19 | −51448.54975 | 1.7487 8.2808 | 0.001 | 0.0008 |
| Our DFT code | r2scan+rvv10 | 500 | K3Na7Li8Si6O3F36 | 11.684 | 19 | −51448.33791 | 1.7735 8.2934 | 0.067 | 0.0021 |
| Our DFT code | r2scan+rvv10 | 500 | K3Na7Li8Si6O3F36 | 11.710 | 19 | −51448.34053 | 1.7525 8.2628 | 0.001 | 0.0006 |
| Our DFT code | r2scan+rvv10 | 500 | K3Na7Li8Si6O3F36 | 11.718 | 19 | −51448.00829 | 1.7105 8.2514 | 0.092 | 0.0022 |
| Our DFT code | r2scan+rvv10 | 500 | K3Na7Li8Si6O3F36 | 11.759 | 19 | −51448.01907 | 1.6626 8.2003 | 0.006 | 0.0010 |
| Our DFT code | r2scan+rvv10 | 500 | K3Na7Li8Si6O3F36 | 11.764 | 19 | −51448.01972 | 1.6558 8.1937 | −0.005 | 0.0007 |
| Our DFT code | r2scan+rvv10 | 500 | K3Na7Li8Si6O3F36 | 11.816 | 19 | −51447.92558 | 1.6368 8.1139 | 0.190 | 0.0014 |
| Our DFT code | r2scan+rvv10 | 500 | K3Na7Li8Si6O3F36 | 11.887 | 19 | −51447.96190 | 1.5908 8.0416 | −0.114 | 0.0019 |
| Our DFT code | r2scan+rvv10 | 500 | K3Na7Li8Si6O3F36 | 11.863 | 19 | −51447.96543 | 1.5988 8.0672 | −0.022 | 0.0014 |
| Our DFT code | r2scan+rvv10 | 500 | K3Na7Li8Si6O3F36 | 11.854 | 19 | −51447.96548 | 1.6041 8.0770 | 0.004 | 0.0010 |
| Our DFT code | r2scan+rvv10 | 500 | K3Na7Li8Si6O3F36 | 11.855 | 19 | −51447.96548 | 1.6027 8.0755 | 0.000 | 0.0013 |
| Our DFT code | r2scan+rvv10 | 500 | K3Na7Li8Si6O3F36 | 11.737 | 19 | −51448.19138 | 1.7102 8.2274 | −0.023 | 0.0012 |
| Our DFT code | r2scan+rvv10 | 500 | K3Na7Li8Si6O3F36 | 11.729 | 19 | −51448.19101 | 1.7173 8.2366 | −0.001 | 0.0021 |
| Our DFT code | r2scan+rvv10 | 500 | K3Na7Li8Si6O3F36 | 11.790 | 19 | −51447.83310 | 1.6053 8.1614 | 0.055 | 0.0010 |
| Our DFT code | r2scan+rvv10 | 500 | K3Na7Li8Si6O3F36 | 11.810 | 19 | −51447.83502 | 1.5892 8.1383 | 0.007 | 0.0007 |
| Our DFT code | r2scan+rvv10 | 500 | K3Na7Li8Si6O3F36 | 11.787 | 19 | −51447.92836 | 1.6214 8.1653 | −0.007 | 0.0013 |
| Our DFT code | r2scan+rvv10 | 500 | K3Na7Li8Si6O3F36 | 11.833 | 19 | −51447.97825 | 1.6318 8.0957 | 0.096 | 0.0018 |
| Our DFT code | r2scan+rvv10 | 500 | K3Na7Li8Si6O3F36 | 11.892 | 19 | −51448.00363 | 1.6009 8.0370 | −0.160 | 0.0012 |
| Our DFT code | r2scan+rvv10 | 500 | K3Na7Li8Si6O3F36 | 11.849 | 19 | −51448.00727 | 1.6227 8.0831 | −0.015 | 0.0013 |
| Our DFT code | r2scan+rvv10 | 500 | K3Na7Li8Si6O3F36 | 11.845 | 19 | −51448.00747 | 1.6228 8.0867 | 0.003 | 0.0020 |
| Our DFT code | r2scan+rvv10 | 500 | K3Na7Li8Si6O3F36 | 11.845 | 19 | −51448.00739 | 1.6231 8.0867 | −0.001 | 0.0009 |
